# A search for the first reaction for F1-1: Na2Li3In2Cu3Ag2Sn4S2O12

Its self-consistent runs, the preliminary ones and those for corrections included. Energies and band edges depend on the cutoff and k-points, and different programs and functionals share no zero
| Program | Functional | Cutoff (eV) | Cell | Å³/atom | k-points | Energy (eV) | Pressure (GPa) | Largest force (eV/Å) |
| --- | --- | --- | --- | --- | --- | --- | --- | --- |
| VASP | r2scan+rvv10 (spin) | 500 | In16O24 | 13.093 | 4 | −570.43758 |  | 0.0326 |
| VASP | r2scan+rvv10 | 600 | In16O24 | 13.003 | 3 | −570.41631 | 0.024 | 0.0049 |
| VASP | r2scan+rvv10 | 600 | In16O24 | 13.003 | 8 | −570.43170 | 0.065 | 0.0064 |
| VASP | r2scan+rvv10 (spin) | 500 | Sn2O4 | 12.091 | 15 | −83.33456 |  | 0.0493 |
| VASP | r2scan+rvv10 | 600 | Sn2O4 | 12.034 | 12 | −83.33603 | −0.226 | 0.0032 |
| VASP | r2scan+rvv10 | 600 | Sn2O4 | 12.034 | 42 | −83.34061 | −0.148 | 0.0051 |
| VASP | r2scan+rvv10 (spin) | 500 | Na1In1S2 | 21.059 | 10 | −45.67285 |  | 0.0413 |
| VASP | r2scan+rvv10 | 600 | Na1In1S2 | 20.640 | 8 | −45.62071 | 0.138 | 0.0192 |
| VASP | r2scan+rvv10 | 600 | Na1In1S2 | 20.640 | 35 | −45.68149 | 0.060 | 0.0417 |
| VASP | r2scan+rvv10 (spin) | 500 | Li4Sn2O6 | 9.649 | 15 | −124.83000 |  | 0.0270 |
| VASP | r2scan+rvv10 | 600 | Li4Sn2O6 | 9.570 | 10 | −124.84735 | 0.087 | 0.0088 |
| VASP | r2scan+rvv10 | 600 | Li4Sn2O6 | 9.570 | 60 | −124.85040 | 0.076 | 0.0086 |
| VASP | r2scan+rvv10 (spin) | 500 | Na4S2O8 | 12.435 | 12 | −103.03082 |  | 0.0555 |
| VASP | r2scan+rvv10 | 600 | Na4S2O8 | 12.143 | 7 | −103.09043 | 0.019 | 0.0029 |
| VASP | r2scan+rvv10 | 600 | Na4S2O8 | 12.143 | 28 | −103.09106 | 0.049 | 0.0031 |
| VASP | r2scan+rvv10 (spin) | 500 | Na4In4Sn4O16 | 12.288 | 8 | −346.30389 |  | 0.1001 |
| VASP | r2scan+rvv10 | 600 | Na4In4Sn4O16 | 12.152 | 8 | −346.31914 | 0.001 | 0.0151 |
| VASP | r2scan+rvv10 | 600 | Na4In4Sn4O16 | 12.152 | 20 | −346.32817 | 0.006 | 0.0152 |
| VASP | r2scan+rvv10 (spin) | 500 | N4 | 22.291 | 15 | −36.05273 |  | 0.8849 |
| VASP | r2scan+rvv10 | 600 | N4 | 20.298 | 9 | −36.10098 | 0.019 | 0.0264 |
| VASP | r2scan+rvv10 | 600 | N4 | 20.020 | 9 | −36.10134 | 0.048 | 0.0305 |
| VASP | r2scan+rvv10 | 600 | N4 | 20.020 | 39 | −36.10165 | −0.016 | 0.0299 |
| VASP | r2scan+rvv10 (spin) | 500 | Al2N2 | 10.408 | 21 | −38.05245 |  | 0.0016 |
| VASP | r2scan+rvv10 | 600 | Al2N2 | 10.348 | 15 | −38.04971 | 0.057 | 0.0006 |
| VASP | r2scan+rvv10 | 600 | Al2N2 | 10.348 | 56 | −38.05494 | 0.065 | 0.0033 |
| VASP | r2scan+rvv10 (spin) | 500 | Al1N1 | 10.434 | 16 | −18.97749 |  | 0.0000 |
| VASP | r2scan+rvv10 | 600 | Al1N1 | 10.376 | 10 | −18.97318 | 0.041 | 0.0000 |
| VASP | r2scan+rvv10 | 600 | Al1N1 | 10.376 | 47 | −18.97982 | 0.050 | 0.0000 |
| VASP | r2scan+rvv10 (spin) | 500 | Al2N2 | 9.799 | 21 | −37.62397 |  | 0.0000 |
| VASP | r2scan+rvv10 | 600 | Al2N2 | 9.641 | 15 | −37.63010 | 0.262 | 0.0000 |
| VASP | r2scan+rvv10 | 600 | Al2N2 | 9.641 | 48 | −37.63108 | 0.267 | 0.0000 |
| VASP | r2scan+rvv10 (spin) | 500 | Cu2Sn2 | 18.658 | 15 | −69.67350 |  | 0.0000 |
| VASP | r2scan+rvv10 | 600 | Cu2Sn2 | 18.404 | 18 | −69.72582 | −0.102 | 0.0000 |
| VASP | r2scan+rvv10 (spin) | 500 | Cu2Sn2 | 18.404 | 40 | −69.79495 |  | 0.0000 |
| VASP | r2scan+rvv10 | 500 | Cu2Sn2 | 18.404 | 40 | −69.79494 |  | 0.0000 |
| VASP | r2scan+rvv10 | 600 | Cu2Sn2 | 18.404 | 126 | −69.76980 | −0.282 | 0.0000 |
| VASP | r2scan+rvv10 (spin) | 500 | Li1Al1O2 | 7.961 | 28 | −34.36705 |  | 0.0672 |
| VASP | r2scan+rvv10 | 600 | Li1Al1O2 | 7.921 | 16 | −34.37169 | 0.074 | 0.0073 |
| VASP | r2scan+rvv10 | 600 | Li1Al1O2 | 7.921 | 88 | −34.37226 | 0.076 | 0.0078 |
| VASP | r2scan+rvv10 (spin) | 500 | Ag7Sn1 | 18.236 | 4 | −155.84044 |  | 0.0000 |
| VASP | r2scan+rvv10 | 600 | Ag7Sn1 | 17.661 | 8 | −155.49130 | 0.146 | 0.0000 |
| VASP | r2scan+rvv10 (spin) | 500 | Ag7Sn1 | 17.661 | 16 | −155.36771 |  | 0.0000 |
| VASP | r2scan+rvv10 | 500 | Ag7Sn1 | 17.661 | 16 | −155.36772 |  | 0.0000 |
| VASP | r2scan+rvv10 | 600 | Ag7Sn1 | 17.661 | 20 | −155.56286 | 0.019 | 0.0000 |
| VASP | r2scan+rvv10 (spin) | 500 | Sn6N8 | 13.177 | 4 | −217.73994 |  | 0.0009 |
| VASP | r2scan+rvv10 | 600 | Sn6N8 | 13.102 | 4 | −217.76722 | 0.068 | 0.0017 |
| VASP | r2scan+rvv10 | 600 | Sn6N8 | 13.102 | 10 | −217.82065 | 0.183 | 0.0063 |
| VASP | r2scan+rvv10 (spin) | 500 | In15Sn1O24 | 13.058 | 6 | −572.08551 |  | 0.0756 |
| VASP | r2scan+rvv10 | 600 | In15Sn1O24 | 13.086 | 6 | −572.06689 | −0.129 | 0.0063 |
| VASP | r2scan+rvv10 | 600 | In15Sn1O24 | 13.086 | 23 | −572.01597 | −0.066 | 0.0042 |
| VASP | r2scan+rvv10 (spin) | 500 | Na3Li1Sn2O6 | 11.455 | 14 | −121.46807 |  | 0.0359 |
| VASP | r2scan+rvv10 | 600 | Na3Li1Sn2O6 | 11.305 | 10 | −121.48380 | 0.090 | 0.0090 |
| VASP | r2scan+rvv10 | 600 | Na3Li1Sn2O6 | 11.305 | 53 | −121.48602 | 0.077 | 0.0083 |
